# The study of a defect in HSE06 for F1-1: Si3SnGeO9

Its self-consistent runs, the preliminary ones and those for corrections included. Energies and band edges depend on the cutoff and k-points, and different programs and functionals share no zero. A gap that is reported also takes in k-points off these meshes
| Program | Functional | Cutoff (eV) | Cell | Å³/atom | k-points | Energy (eV) | Band edges on its mesh (eV) | Pressure (GPa) | Largest force (eV/Å) |
| --- | --- | --- | --- | --- | --- | --- | --- | --- | --- |
| Our DFT code | r2scan+rvv10 | 500 | Sn4Ge4Si12O36 | 14.119 | 8 | −69521.21253 | 4.3184 7.5387 | −0.338 | 0.1884 |
| Our DFT code | r2scan+rvv10 | 500 | Sn4Ge4Si12O36 | 14.158 | 8 | −69521.22304 | 4.2918 7.5462 | 0.013 | 0.0098 |
| Our DFT code | r2scan+rvv10 | 500 | Sn4Ge4Si12O36 | 14.158 | 29 | −69521.22292 | 4.2901 7.5462 | 0.013 | 0.0099 |
| Our DFT code | r2scan (the frozen core as stored) | 500 | Sn4Ge4Si12O36 | 14.158 | 8 | −69550.19086 | 4.3028 7.6077 | 0.606 | 0.0863 |
| Our DFT code | r2scan (the frozen core as stored) | 500 | Sn4Ge4Si12O36 | 14.158 | 29 | −69550.19074 | 4.3010 7.6077 | 0.606 | 0.0863 |
| Our DFT code | r2scan (the frozen core as stored) | 500 | Sn4Ge4Si12O36 | 14.158 | 29 | −69550.19074 | 4.3010 7.6077 |  |  |
| Our DFT code | hse06 (the frozen core as stored) | 500 | Sn4Ge4Si12O36 | 14.158 | 4 | −69395.18023 | 3.8772 7.9381 |  |  |
| Our DFT code | r2scan (the frozen core as stored) | 500 | Sn4Ge4Si12O36 | 14.158 | 16 | −69550.19080 | 4.3031 7.6077 | 0.606 | 0.0863 |
| VASP | r2scan | 420 | Sn4Ge4Si12O36 | 14.158 | 16 | −614.78420 |  | −0.043 | 0.5990 |
| VASP | r2scan+rvv10 | 420 | Sn4Ge4Si12O36 | 14.158 | 16 | −604.52891 |  | −0.750 | 0.6163 |
| Our DFT code | r2scan | 500 | Sn4Ge4Si12O36 | 14.158 | 8 | −69550.15373 | 4.3079 7.6118 | 0.783 | 0.0466 |
| Our DFT code | r2scan | 500 | Sn4Ge4Si12O36 | 14.158 | 29 | −69550.15361 | 4.3062 7.6118 | 0.783 | 0.0466 |
| Our DFT code | r2scan | 500 | Sn4Ge4Si12O36 | 14.158 | 8 | −69550.15373 | 4.3079 7.6118 |  |  |

Its other runs
| Program | Run | Functional | Cutoff or basis | Atoms | k-mesh | Charge | Energy (eV) | Levels round the gap (eV) |
| --- | --- | --- | --- | --- | --- | --- | --- | --- |
| VASP | supercell | pbesol | 300 eV | 112 | one point |  | −842.95170 | 2.314 2.322 5.045 5.466 |
| VASP | supercell | pbesol | 300 eV | 112 | one point | -1 | −842.19522 | 2.288 2.463 5.164 5.734 |
| VASP | supercell | pbesol | 300 eV | 112 | one point | -1 | −842.11815 | 2.350 2.696 5.122 5.731 |
| VASP | supercell | pbesol | 300 eV | 112 | one point | +1 | −846.79857 | 2.022 2.240 2.246 5.196 |
| VASP | supercell | pbesol | 300 eV | 112 | one point | +1 | −846.79112 | 2.024 2.236 2.248 5.235 |
| VASP | supercell | pbesol | 300 eV | 112 | one point | +1 | −846.41360 | 2.174 2.406 2.425 5.250 |
| VASP | supercell | pbesol | 300 eV | 112 | one point | -1 | −842.19185 | 2.260 2.439 5.174 5.723 |
| VASP | supercell | pbesol | 300 eV | 112 | one point |  | −844.55911 | 2.187 2.276 5.228 5.650; 2.128 2.323 2.344 5.237 |
| VASP | supercell | pbesol | 300 eV | 112 | one point |  | −844.55722 | 2.185 2.270 5.240 5.655; 2.124 2.317 2.341 5.250 |
| VASP | supercell | pbesol | 300 eV | 112 | one point |  | −844.55684 | 2.176 2.264 5.214 5.644; 2.122 2.314 2.329 5.223 |
| VASP | supercell | r2scan+rvv10 | 420 eV | 112 | one point |  | −1209.26096 | 2.181 2.182 5.584 5.945 |
| VASP | supercell | r2scan+rvv10 | 420 eV | 112 | one point | -1 | −1202.40416 | 2.189 2.352 5.662 6.168 |
| VASP | supercell | r2scan+rvv10 | 420 eV | 112 | one point | +1 | −1206.52116 | 1.897 2.115 2.121 5.731 |
